# Ordering by a cluster expansion and Monte Carlo: Cs8Na8LiGaCuAgCl20

DFT here is VASP in r²SCAN+rVV10.

## The cells

The lattice of Cs8Na8LiGaCuAgCl20 (F2), in its primitive cell (Å, degrees and fractional coordinates), with the shared sites' fillings Li 0.0833, Na 0.667, Cu 0.0833, Ga 0.0833, Ag 0.0833
P1; a 9.415, b 9.949, c 13.432, α 80.7, β 74.7, γ 89.6
Cs 0.745 0.401 0.017
Cs 0.240 0.332 0.744
Li/Na/Cu/Ga/Ag 0.635 0.572 0.738
Li/Na/Cu/Ga/Ag 0.419 0.136 0.007
Li/Na/Cu/Ga/Ag 0.012 0.969 0.974
Cl 0.911 0.486 0.740
Cl 0.070 0.240 0.996
Cl 0.316 0.675 0.741
Cl 0.499 0.361 0.878
Cl 0.678 0.047 0.033
Cs 0.717 0.657 0.260
Cs 0.223 0.558 0.013
Li/Na/Cu/Ga/Ag 0.642 0.802 0.969
Li/Na/Cu/Ga/Ag 0.097 0.124 0.158
Li/Na/Cu/Ga/Ag 0.956 0.306 0.316
Cl 0.908 0.717 0.984
Cl 0.030 0.541 0.294
Cl 0.314 0.922 0.969
Cl 0.497 0.623 0.110
Cl 0.698 0.291 0.290
Cs 0.771 0.918 0.507
Cs 0.257 0.795 0.264
Li/Na/Cu/Ga/Ag 0.638 0.067 0.229
Li/Na/Cu/Ga/Ag 0.362 0.688 0.540
Li/Na/Cu/Ga/Ag 0.004 0.517 0.519
Cl 0.923 0.950 0.230
Cl 0.096 0.779 0.529
Cl 0.323 0.152 0.211
Cl 0.505 0.885 0.385
Cl 0.680 0.572 0.540
Cs 0.767 0.157 0.762
Cs 0.256 0.109 0.485
Li/Na/Cu/Ga/Ag 0.609 0.338 0.495
Li/Na/Cu/Ga/Ag 0.362 0.911 0.773
Li/Na/Cu/Ga/Ag 1.000 0.743 0.752
Cl 0.913 0.242 0.508
Cl 0.091 0.001 0.759
Cl 0.318 0.458 0.485
Cl 0.497 0.112 0.639
Cl 0.687 0.814 0.775

The last line of VASP's OSZICAR on the fine mesh, in eV for the primitive cell
F1-1, 40 atoms: 1 F= -.47421933E+03 E0= -.47421933E+03  d E =-.274888E-74
F1-2, 40 atoms: 1 F= -.47418439E+03 E0= -.47418439E+03  d E =-.133212E-70
F1-6, 40 atoms: 1 F= -.47408562E+03 E0= -.47408562E+03  d E =-.363992E-82
F2-8, 40 atoms: 1 F= -.47405899E+03 E0= -.47405899E+03  d E =-.208511E-34
F2-50, 40 atoms: 1 F= -.47402921E+03 E0= -.47402921E+03  d E =-.509550E-51
F1-8, 40 atoms: 1 F= -.47388945E+03 E0= -.47388945E+03  d E =-.831222E-25
O7, 40 atoms: 1 F= -.47379981E+03 E0= -.47379981E+03  d E =-.186747E-38
F2-134, 40 atoms: 1 F= -.47377653E+03 E0= -.47377653E+03  d E =-.913387E-15
O9, 40 atoms: 1 F= -.47370385E+03 E0= -.47370385E+03  d E =-.483078E-52
O10, 40 atoms: 1 F= -.47361131E+03 E0= -.47361131E+03  d E =-.347607E-20
F1-SQS, 40 atoms: 1 F= -.47326051E+03 E0= -.47326051E+03  d E =-.157375E-54
O12, 40 atoms: 1 F= -.47321809E+03 E0= -.47321809E+03  d E =-.207840E-42
O13, 40 atoms: 1 F= -.47305901E+03 E0= -.47305901E+03  d E =-.258714E-16
O14, 40 atoms: 1 F= -.47304325E+03 E0= -.47304325E+03  d E =-.850331E-46
O15, 40 atoms: 1 F= -.47294822E+03 E0= -.47294822E+03  d E =-.672406E-73

Orderings in DFT, in meV per atom from the lowest. Those without an earlier name are named O with their rank
| Ordering | Atoms | Space group | Volume (Å³/atom) | Gap in r²SCAN+rVV10 (eV) | DFT | Predicted with it left out |
| --- | --- | --- | --- | --- | --- | --- |
| F1-1 | 40 | P1 | 28.97 | 3.082 | 0.00 | 4.92 |
| F1-2 | 40 | P1 | 29.06 | 3.203 | 0.87 | −3.81 |
| F1-6 | 40 | P1 | 29.29 | 3.267 | 3.34 | 2.81 |
| F2-8 | 40 | P1 | 29.07 | 2.724 | 4.01 | 1.91 |
| F2-50 | 40 | P1 | 29.20 | 3.092 | 4.75 | 17.02 |
| F1-8 | 40 | P1 | 29.18 | 2.642 | 8.25 | 13.43 |
| O7 | 40 | P1 | 29.28 | 3.088 | 10.49 | 10.75 |
| F2-134 | 40 | P1 | 29.28 | 2.635 | 11.07 | 13.85 |
| O9 | 40 | P1 | 29.27 | 3.161 | 12.89 | 12.88 |
| O10 | 40 | P1 | 29.15 | 3.006 | 15.20 | 20.50 |
| F1-SQS | 40 | P1 | 29.70 | 3.087 | 23.97 | 18.38 |
| O12 | 40 | P1 | 29.77 | 2.944 | 25.03 | 17.05 |
| O13 | 40 | P1 | 29.97 | 3.290 | 29.01 | 26.19 |
| O14 | 40 | P1 | 29.81 | 3.414 | 29.40 | 29.00 |
| O15 | 40 | P1 | 29.89 | 2.299 | 31.78 | 32.12 |

## The lowest new orderings as DFT relaxed them

O7: a 9.141, b 10.118, c 13.274, α 80.2, β 75.6, γ 89.6
Cs 0.762 0.392 0.017
Cs 0.230 0.324 0.747
Na 0.618 0.578 0.743
Ag 0.415 0.119 0.989
Li 0.050 0.942 0.965
Cl 0.904 0.488 0.745
Cl 0.083 0.192 0.012
Cl 0.314 0.657 0.752
Cl 0.495 0.350 0.882
Cl 0.691 0.043 0.027
Cs 0.716 0.656 0.260
Cs 0.209 0.524 0.027
Na 0.633 0.810 0.973
Ga 0.053 0.170 0.204
Cu 0.932 0.311 0.314
Cl 0.920 0.726 0.984
Cl 0.031 0.525 0.291
Cl 0.312 0.890 0.979
Cl 0.502 0.599 0.105
Cl 0.674 0.298 0.298
Cs 0.786 0.942 0.497
Cs 0.264 0.783 0.258
Na 0.653 0.068 0.226
Na 0.378 0.685 0.540
Na 0.994 0.526 0.515
Cl 0.943 0.945 0.224
Cl 0.099 0.782 0.531
Cl 0.320 0.128 0.195
Cl 0.506 0.890 0.385
Cl 0.680 0.592 0.534
Cs 0.773 0.162 0.760
Cs 0.251 0.126 0.467
Na 0.602 0.353 0.495
Na 0.386 0.907 0.768
Na 0.005 0.744 0.755
Cl 0.900 0.265 0.499
Cl 0.098 0.999 0.773
Cl 0.317 0.458 0.482
Cl 0.499 0.126 0.628
Cl 0.689 0.826 0.766
Energy 10.49 meV per atom.

O9: a 9.150, b 10.093, c 13.315, α 80.6, β 75.0, γ 89.8
Cs 0.761 0.390 0.016
Cs 0.228 0.321 0.751
Na 0.624 0.582 0.740
Na 0.398 0.131 0.006
Na 0.012 0.957 0.987
Cl 0.912 0.496 0.745
Cl 0.098 0.212 0.015
Cl 0.328 0.662 0.748
Cl 0.501 0.358 0.876
Cl 0.693 0.039 0.024
Cs 0.717 0.662 0.255
Cs 0.214 0.539 0.016
Na 0.624 0.804 0.968
Cu 0.085 0.147 0.196
Ga 0.967 0.290 0.305
Cl 0.910 0.711 0.973
Cl 0.028 0.523 0.294
Cl 0.325 0.892 0.970
Cl 0.495 0.598 0.112
Cl 0.691 0.303 0.300
Cs 0.786 0.934 0.495
Cs 0.258 0.794 0.257
Na 0.649 0.070 0.225
Na 0.377 0.683 0.541
Na 0.995 0.527 0.524
Cl 0.938 0.948 0.219
Cl 0.095 0.778 0.540
Cl 0.338 0.134 0.208
Cl 0.506 0.886 0.386
Cl 0.683 0.589 0.530
Cs 0.768 0.161 0.760
Cs 0.246 0.109 0.480
Na 0.591 0.353 0.498
Ag 0.366 0.911 0.764
Li 0.979 0.754 0.752
Cl 0.897 0.268 0.499
Cl 0.084 0.992 0.761
Cl 0.311 0.450 0.486
Cl 0.499 0.118 0.630
Cl 0.714 0.824 0.759
Energy 12.89 meV per atom.

O10: a 9.131, b 10.069, c 13.343, α 79.6, β 75.5, γ 90.4
Cs 0.749 0.381 0.021
Cs 0.228 0.326 0.738
Na 0.615 0.583 0.741
Na 0.393 0.128 0.004
Na 0.007 0.950 0.987
Cl 0.909 0.509 0.745
Cl 0.094 0.210 0.999
Cl 0.301 0.662 0.747
Cl 0.495 0.359 0.876
Cl 0.693 0.030 0.022
Cs 0.695 0.644 0.268
Cs 0.206 0.531 0.020
Na 0.622 0.800 0.964
Ag 0.078 0.159 0.201
Ga 0.963 0.302 0.324
Cl 0.908 0.704 0.965
Cl 0.020 0.534 0.302
Cl 0.316 0.889 0.974
Cl 0.492 0.593 0.110
Cl 0.686 0.294 0.340
Cs 0.799 0.949 0.492
Cs 0.270 0.803 0.250
Na 0.660 0.064 0.224
Na 0.374 0.677 0.539
Na 0.981 0.535 0.526
Cl 0.932 0.928 0.218
Cl 0.103 0.780 0.521
Cl 0.375 0.151 0.199
Cl 0.517 0.881 0.390
Cl 0.663 0.550 0.539
Cs 0.773 0.170 0.761
Cs 0.272 0.112 0.469
Cu 0.547 0.362 0.506
Na 0.379 0.915 0.762
Li 0.026 0.737 0.766
Cl 0.939 0.268 0.508
Cl 0.094 0.988 0.754
Cl 0.329 0.455 0.466
Cl 0.517 0.154 0.617
Cl 0.671 0.838 0.756
Energy 15.20 meV per atom.

O12: a 9.232, b 9.973, c 13.722, α 79.3, β 73.8, γ 89.3
Cs 0.766 0.394 0.002
Cs 0.242 0.349 0.751
Na 0.625 0.592 0.748
Na 0.392 0.138 0.012
Na 0.010 0.969 0.990
Cl 0.916 0.494 0.735
Cl 0.103 0.227 0.006
Cl 0.329 0.706 0.733
Cl 0.497 0.371 0.882
Cl 0.690 0.044 0.017
Cs 0.724 0.631 0.248
Cs 0.214 0.554 0.018
Na 0.628 0.812 0.963
Na 0.054 0.169 0.209
Cu 0.841 0.322 0.382
Cl 0.912 0.718 0.972
Cl 0.028 0.495 0.305
Cl 0.332 0.907 0.953
Cl 0.498 0.602 0.107
Cl 0.773 0.261 0.248
Cs 0.764 0.923 0.497
Cs 0.250 0.782 0.256
Na 0.640 0.044 0.216
Ag 0.353 0.687 0.545
Na 0.990 0.505 0.520
Cl 0.927 0.924 0.216
Cl 0.087 0.771 0.522
Cl 0.340 0.132 0.215
Cl 0.508 0.852 0.380
Cl 0.664 0.558 0.556
Cs 0.769 0.171 0.759
Cs 0.278 0.090 0.483
Ga 0.598 0.357 0.487
Li 0.342 0.933 0.775
Na 0.006 0.759 0.750
Cl 0.943 0.218 0.507
Cl 0.105 0.018 0.763
Cl 0.339 0.449 0.485
Cl 0.501 0.138 0.638
Cl 0.712 0.836 0.758
Energy 25.03 meV per atom.

O13: a 9.335, b 10.206, c 13.196, α 82.5, β 74.1, γ 88.9
Cs 0.742 0.389 0.021
Cs 0.250 0.343 0.736
Ga 0.630 0.588 0.756
Na 0.371 0.133 0.037
Ag 0.041 0.942 0.966
Cl 0.918 0.497 0.741
Cl 0.073 0.231 0.996
Cl 0.304 0.681 0.744
Cl 0.477 0.334 0.898
Cl 0.638 0.047 0.065
Cs 0.696 0.622 0.269
Cs 0.211 0.556 0.012
Na 0.625 0.822 0.977
Cu 0.025 0.076 0.128
Na 0.983 0.292 0.305
Cl 0.901 0.723 0.977
Cl 0.034 0.541 0.288
Cl 0.321 0.902 0.979
Cl 0.496 0.611 0.102
Cl 0.709 0.242 0.295
Cs 0.800 0.945 0.491
Cs 0.257 0.800 0.256
Li 0.676 0.033 0.236
Na 0.387 0.690 0.533
Na 0.002 0.529 0.510
Cl 0.903 0.906 0.223
Cl 0.107 0.778 0.526
Cl 0.193 0.131 0.233
Cl 0.518 0.889 0.377
Cl 0.689 0.596 0.542
Cs 0.778 0.170 0.777
Cs 0.273 0.121 0.478
Na 0.636 0.344 0.493
Na 0.394 0.921 0.766
Na 0.010 0.757 0.748
Cl 0.923 0.265 0.514
Cl 0.110 0.014 0.758
Cl 0.365 0.457 0.468
Cl 0.520 0.132 0.630
Cl 0.704 0.848 0.761
Energy 29.01 meV per atom.

O14: a 9.403, b 10.060, c 13.475, α 79.6, β 72.0, γ 87.5
Cs 0.748 0.394 0.018
Cs 0.240 0.344 0.744
Na 0.626 0.589 0.737
Na 0.390 0.149 0.013
Na 0.001 0.963 0.984
Cl 0.906 0.492 0.749
Cl 0.079 0.229 0.014
Cl 0.339 0.687 0.720
Cl 0.494 0.371 0.878
Cl 0.664 0.048 0.034
Cs 0.698 0.625 0.266
Cs 0.216 0.570 0.005
Na 0.612 0.812 0.977
Cu 0.083 0.075 0.159
Na 0.993 0.281 0.291
Cl 0.894 0.718 0.979
Cl 0.038 0.533 0.270
Cl 0.309 0.913 0.980
Cl 0.482 0.600 0.114
Cl 0.704 0.262 0.297
Cs 0.776 0.922 0.499
Cs 0.249 0.781 0.275
Na 0.655 0.042 0.232
Li 0.342 0.700 0.538
Ga 0.007 0.507 0.512
Cl 0.918 0.912 0.216
Cl 0.102 0.797 0.539
Cl 0.254 0.140 0.225
Cl 0.498 0.869 0.397
Cl 0.732 0.572 0.531
Cs 0.767 0.167 0.761
Cs 0.272 0.127 0.488
Na 0.640 0.341 0.491
Ag 0.373 0.919 0.773
Na 0.994 0.757 0.756
Cl 0.918 0.233 0.499
Cl 0.095 0.016 0.767
Cl 0.387 0.486 0.480
Cl 0.508 0.128 0.636
Cl 0.689 0.830 0.769
Energy 29.40 meV per atom.

O15: a 9.522, b 10.095, c 13.240, α 81.2, β 72.1, γ 89.9
Cs 0.754 0.388 0.020
Cs 0.243 0.341 0.749
Na 0.647 0.583 0.738
Na 0.369 0.177 0.025
Ga 0.973 0.970 0.958
Cl 0.919 0.483 0.745
Cl 0.080 0.272 0.038
Cl 0.332 0.680 0.713
Cl 0.502 0.376 0.878
Cl 0.604 0.049 0.052
Cs 0.700 0.621 0.281
Cs 0.241 0.588 0.006
Ag 0.665 0.826 0.983
Li 0.089 0.055 0.128
Na 0.993 0.279 0.278
Cl 0.931 0.715 0.964
Cl 0.045 0.532 0.276
Cl 0.251 0.946 0.986
Cl 0.518 0.620 0.102
Cl 0.693 0.262 0.301
Cs 0.777 0.919 0.506
Cs 0.266 0.789 0.262
Na 0.651 0.031 0.241
Cu 0.327 0.689 0.535
Na 0.017 0.512 0.503
Cl 0.902 0.915 0.232
Cl 0.095 0.777 0.528
Cl 0.228 0.123 0.235
Cl 0.490 0.859 0.411
Cl 0.723 0.570 0.534
Cs 0.769 0.162 0.766
Cs 0.281 0.129 0.477
Na 0.664 0.332 0.495
Na 0.380 0.915 0.772
Na 0.032 0.733 0.741
Cl 0.934 0.240 0.499
Cl 0.105 0.999 0.750
Cl 0.336 0.484 0.480
Cl 0.510 0.133 0.638
Cl 0.659 0.829 0.788
Energy 31.78 meV per atom.

## Every temperature

Canonical Monte Carlo (mchammer), cooling 16 boxes of 6×6×4 cells with 1728 shared sites, for about 81 kept sweeps at each temperature. Energies are from the lowest ordering in DFT, and ± is the standard error over the boxes. Vibrations are left out. The random limit has 41.17 meV per atom (± 3.92 over refits, for its height over the lowest ordering's fitted energy), and an entropy of 0.3296 k per atom, from which the rest is integrated. Its error grows on cooling, and can take it below zero
| T (K) | Energy (meV/atom) | Heat capacity (k per shared site) | Entropy (k/atom) | Free energy (meV/atom) |
| --- | --- | --- | --- | --- |
| 40000 | 39.83 ± 0.03 | 0.001 ± 0.000 | 0.3294 | −1095.55 |
| 16000 | 37.55 ± 0.04 | 0.008 ± 0.000 | 0.3282 | −415.00 |
| 9000 | 34.47 ± 0.03 | 0.029 ± 0.002 | 0.3251 | −217.68 |
| 6000 | 31.01 ± 0.06 | 0.066 ± 0.003 | 0.3195 | −134.21 |
| 4000 | 25.88 ± 0.05 | 0.146 ± 0.008 | 0.3071 | −79.99 |
| 3000 | 21.46 ± 0.04 | 0.222 ± 0.011 | 0.2922 | −54.08 |
| 2400 | 17.39 ± 0.05 | 0.257 ± 0.017 | 0.2745 | −39.38 |
| 2000 | 14.25 ± 0.04 | 0.337 ± 0.015 | 0.2578 | −30.18 |
| 1897 | 13.31 ± 0.03 | 0.318 ± 0.011 | 0.2522 | −27.91 |
| 1824 | 12.65 ± 0.02 | 0.338 ± 0.013 | 0.2480 | −26.34 |
| 1751 | 12.00 ± 0.02 | 0.363 ± 0.013 | 0.2439 | −24.79 |
| 1700 | 11.50 ± 0.02 | 0.376 ± 0.016 | 0.2405 | −23.73 |
| 1605 | 10.57 ± 0.02 | 0.374 ± 0.015 | 0.2339 | −21.78 |
| 1532 | 9.88 ± 0.01 | 0.371 ± 0.012 | 0.2288 | −20.33 |
| 1450 | 9.09 ± 0.01 | 0.371 ± 0.017 | 0.2227 | −18.73 |
| 1386 | 8.45 ± 0.02 | 0.374 ± 0.016 | 0.2174 | −17.52 |
| 1313 | 7.72 ± 0.02 | 0.386 ± 0.015 | 0.2111 | −16.17 |
| 1240 | 7.03 ± 0.02 | 0.355 ± 0.015 | 0.2049 | −14.86 |
| 1200 | 6.64 ± 0.02 | 0.366 ± 0.012 | 0.2012 | −14.16 |
| 1167 | 6.37 ± 0.02 | 0.348 ± 0.015 | 0.1985 | −13.59 |
| 1050 | 5.28 ± 0.02 | 0.332 ± 0.019 | 0.1870 | −11.65 |
| 900 | 3.93 ± 0.02 | 0.291 ± 0.024 | 0.1709 | −9.32 |
| 780 | 2.88 ± 0.03 | 0.270 ± 0.019 | 0.1564 | −7.63 |
| 680 | 2.05 ± 0.03 | 0.258 ± 0.020 | 0.1431 | −6.33 |
| 600 | 1.42 ± 0.02 | 0.250 ± 0.026 | 0.1315 | −5.38 |
| 520 | 0.83 ± 0.03 | 0.202 ± 0.029 | 0.1193 | −4.52 |
| 450 | 0.31 ± 0.02 | 0.164 ± 0.019 | 0.1067 | −3.83 |
| 390 | −0.11 ± 0.03 | 0.197 ± 0.024 | 0.0951 | −3.31 |
| 340 | −0.44 ± 0.02 | 0.194 ± 0.021 | 0.0847 | −2.92 |
| 300 | −0.68 ± 0.02 | 0.115 ± 0.009 | 0.0758 | −2.64 |
| 260 | −0.88 ± 0.01 | 0.103 ± 0.016 | 0.0677 | −2.39 |
| 225 | −1.04 ± 0.01 | 0.095 ± 0.016 | 0.0596 | −2.20 |
| 195 | −1.17 ± 0.01 | 0.077 ± 0.012 | 0.0529 | −2.05 |
| 170 | −1.26 ± 0.01 | 0.063 ± 0.014 | 0.0466 | −1.95 |
| 145 | −1.35 ± 0.01 | 0.035 ± 0.005 | 0.0405 | −1.85 |
| 125 | −1.41 ± 0.01 | 0.028 ± 0.005 | 0.0348 | −1.79 |
| 105 | −1.46 ± 0.01 | 0.025 ± 0.006 | 0.0303 | −1.73 |
| 90 | −1.49 ± 0.01 | 0.018 ± 0.005 | 0.0265 | −1.69 |
| 75 | −1.52 ± 0.01 | 0.018 ± 0.004 | 0.0225 | −1.66 |
| 62 | −1.54 ± 0.01 | 0.017 ± 0.006 | 0.0190 | −1.64 |
| 50 | −1.56 ± 0.02 | 0.033 ± 0.010 | 0.0151 | −1.62 |
| 40 | −1.57 ± 0.02 | 0.036 ± 0.012 | 0.0107 | −1.61 |

Order of Li/Na/Cu/Ga/Ag in those boxes. α is the Warren–Cowley parameter of a shell, with its number of neighbours: negative where unlike neighbours are commoner than by chance. The strongest wave's share of the occupations' variance, and the correlation beyond a quarter of the box along each axis (a root mean square), are near 0 without long-range order. Both leave out the order that comes from each element's preference for kinds of site, which the next table has, so they are also 0 in a crystal that is fully ordered in that way
| T (K) | α at 3.04 Å (0.167) | α at 3.16 Å (0.167) | α at 3.38 Å (0.167) | α at 3.56 Å (0.167) | α at 4.10 Å (4.33) | Strongest wave | Far along a | Far along b | Far along c |
| --- | --- | --- | --- | --- | --- | --- | --- | --- | --- |
| 40000 | −0.080 | −0.055 | −0.038 | −0.028 | 0.012 | 0.020 | 0.02 | 0.02 | 0.02 |
| 16000 | −0.177 | −0.108 | −0.096 | −0.067 | 0.030 | 0.020 | 0.02 | 0.02 | 0.02 |
| 9000 | −0.301 | −0.207 | −0.175 | −0.136 | 0.054 | 0.020 | 0.02 | 0.02 | 0.02 |
| 6000 | −0.423 | −0.284 | −0.262 | −0.207 | 0.082 | 0.020 | 0.02 | 0.02 | 0.02 |
| 4000 | −0.539 | −0.422 | −0.411 | −0.330 | 0.121 | 0.019 | 0.02 | 0.02 | 0.02 |
| 3000 | −0.588 | −0.524 | −0.516 | −0.452 | 0.148 | 0.018 | 0.02 | 0.02 | 0.02 |
| 2400 | −0.622 | −0.612 | −0.631 | −0.555 | 0.174 | 0.018 | 0.02 | 0.02 | 0.02 |
| 2000 | −0.635 | −0.662 | −0.710 | −0.647 | 0.191 | 0.017 | 0.02 | 0.02 | 0.02 |
| 1897 | −0.635 | −0.682 | −0.731 | −0.672 | 0.196 | 0.017 | 0.01 | 0.02 | 0.02 |
| 1824 | −0.642 | −0.695 | −0.745 | −0.690 | 0.198 | 0.017 | 0.02 | 0.02 | 0.02 |
| 1751 | −0.650 | −0.698 | −0.760 | −0.703 | 0.201 | 0.017 | 0.02 | 0.02 | 0.02 |
| 1700 | −0.652 | −0.704 | −0.770 | −0.719 | 0.203 | 0.017 | 0.02 | 0.01 | 0.02 |
| 1605 | −0.660 | −0.718 | −0.791 | −0.742 | 0.206 | 0.017 | 0.02 | 0.02 | 0.02 |
| 1532 | −0.662 | −0.727 | −0.801 | −0.758 | 0.208 | 0.017 | 0.02 | 0.01 | 0.02 |
| 1450 | −0.673 | −0.734 | −0.814 | −0.776 | 0.210 | 0.017 | 0.02 | 0.02 | 0.02 |
| 1386 | −0.680 | −0.737 | −0.825 | −0.791 | 0.211 | 0.017 | 0.02 | 0.02 | 0.02 |
| 1313 | −0.695 | −0.745 | −0.836 | −0.806 | 0.212 | 0.017 | 0.02 | 0.02 | 0.02 |
| 1240 | −0.705 | −0.749 | −0.847 | −0.821 | 0.213 | 0.017 | 0.02 | 0.02 | 0.02 |
| 1200 | −0.712 | −0.749 | −0.851 | −0.828 | 0.213 | 0.017 | 0.02 | 0.02 | 0.02 |
| 1167 | −0.718 | −0.752 | −0.853 | −0.833 | 0.213 | 0.017 | 0.02 | 0.02 | 0.02 |
| 1050 | −0.747 | −0.756 | −0.866 | −0.850 | 0.213 | 0.017 | 0.02 | 0.02 | 0.02 |
| 900 | −0.783 | −0.760 | −0.877 | −0.869 | 0.210 | 0.017 | 0.02 | 0.02 | 0.02 |
| 780 | −0.819 | −0.759 | −0.883 | −0.878 | 0.209 | 0.017 | 0.02 | 0.02 | 0.02 |
| 680 | −0.841 | −0.767 | −0.888 | −0.886 | 0.206 | 0.017 | 0.02 | 0.02 | 0.02 |
| 600 | −0.862 | −0.763 | −0.889 | −0.888 | 0.202 | 0.018 | 0.02 | 0.02 | 0.02 |
| 520 | −0.875 | −0.781 | −0.889 | −0.892 | 0.199 | 0.018 | 0.02 | 0.02 | 0.02 |
| 450 | −0.884 | −0.784 | −0.892 | −0.894 | 0.195 | 0.019 | 0.02 | 0.02 | 0.02 |
| 390 | −0.889 | −0.795 | −0.892 | −0.894 | 0.189 | 0.020 | 0.02 | 0.02 | 0.02 |
| 340 | −0.891 | −0.818 | −0.893 | −0.895 | 0.186 | 0.019 | 0.02 | 0.02 | 0.02 |
| 300 | −0.893 | −0.819 | −0.894 | −0.895 | 0.182 | 0.018 | 0.02 | 0.02 | 0.02 |
| 260 | −0.893 | −0.830 | −0.895 | −0.895 | 0.179 | 0.019 | 0.02 | 0.02 | 0.02 |
| 225 | −0.895 | −0.845 | −0.895 | −0.895 | 0.178 | 0.019 | 0.02 | 0.02 | 0.02 |
| 195 | −0.894 | −0.851 | −0.895 | −0.895 | 0.174 | 0.018 | 0.02 | 0.02 | 0.02 |
| 170 | −0.895 | −0.856 | −0.895 | −0.895 | 0.173 | 0.019 | 0.02 | 0.03 | 0.02 |
| 145 | −0.895 | −0.857 | −0.895 | −0.895 | 0.169 | 0.018 | 0.02 | 0.02 | 0.02 |
| 125 | −0.895 | −0.869 | −0.895 | −0.895 | 0.169 | 0.018 | 0.02 | 0.02 | 0.02 |
| 105 | −0.895 | −0.878 | −0.895 | −0.895 | 0.168 | 0.017 | 0.02 | 0.02 | 0.02 |
| 90 | −0.895 | −0.883 | −0.895 | −0.895 | 0.166 | 0.017 | 0.02 | 0.02 | 0.02 |
| 75 | −0.895 | −0.884 | −0.895 | −0.895 | 0.165 | 0.016 | 0.02 | 0.02 | 0.02 |
| 62 | −0.895 | −0.883 | −0.895 | −0.895 | 0.165 | 0.016 | 0.02 | 0.02 | 0.02 |
| 50 | −0.895 | −0.885 | −0.895 | −0.895 | 0.165 | 0.016 | 0.01 | 0.02 | 0.02 |
| 40 | −0.895 | −0.888 | −0.895 | −0.895 | 0.164 | 0.015 | 0.01 | 0.02 | 0.02 |

The three sizes side by side, as 4×4×2 / 4×4×4 / 6×6×4 cells, with about 1181 / 296 / 81 kept sweeps at each temperature. A larger box whose energy stays above a smaller one's may have fallen out of equilibrium, and its entropy is then too high
| T (K) | Energy (meV/atom) | Heat capacity (k per shared site) | Strongest wave of Li/Na/Cu/Ga/Ag |
| --- | --- | --- | --- |
| 40000 | 39.85 / 39.87 / 39.83 | 0.00 / 0.00 / 0.00 | 0.08 / 0.04 / 0.02 |
| 16000 | 37.59 / 37.58 / 37.55 | 0.01 / 0.01 / 0.01 | 0.08 / 0.04 / 0.02 |
| 9000 | 34.41 / 34.48 / 34.47 | 0.03 / 0.03 / 0.03 | 0.08 / 0.04 / 0.02 |
| 6000 | 30.95 / 30.96 / 31.01 | 0.07 / 0.07 / 0.07 | 0.08 / 0.04 / 0.02 |
| 4000 | 25.94 / 25.96 / 25.88 | 0.14 / 0.14 / 0.15 | 0.08 / 0.04 / 0.02 |
| 3000 | 21.32 / 21.40 / 21.46 | 0.22 / 0.21 / 0.22 | 0.07 / 0.04 / 0.02 |
| 2400 | 17.38 / 17.39 / 17.39 | 0.29 / 0.27 / 0.26 | 0.07 / 0.04 / 0.02 |
| 2000 | 14.16 / 14.22 / 14.25 | 0.33 / 0.35 / 0.34 | 0.07 / 0.04 / 0.02 |
| 1897 | 13.24 / 13.34 / 13.31 | 0.34 / 0.35 / 0.32 | 0.07 / 0.04 / 0.02 |
| 1824 | 12.52 / 12.60 / 12.65 | 0.35 / 0.36 / 0.34 | 0.07 / 0.04 / 0.02 |
| 1751 | 11.87 / 11.93 / 12.00 | 0.36 / 0.35 / 0.36 | 0.07 / 0.04 / 0.02 |
| 1700 | 11.39 / 11.46 / 11.50 | 0.37 / 0.36 / 0.38 | 0.07 / 0.04 / 0.02 |
| 1605 | 10.52 / 10.57 / 10.57 | 0.39 / 0.37 / 0.37 | 0.07 / 0.04 / 0.02 |
| 1532 | 9.80 / 9.89 / 9.88 | 0.38 / 0.36 / 0.37 | 0.07 / 0.04 / 0.02 |
| 1450 | 8.94 / 9.08 / 9.09 | 0.38 / 0.38 / 0.37 | 0.06 / 0.04 / 0.02 |
| 1386 | 8.39 / 8.42 / 8.45 | 0.38 / 0.38 / 0.37 | 0.06 / 0.03 / 0.02 |
| 1313 | 7.69 / 7.70 / 7.72 | 0.38 / 0.37 / 0.39 | 0.06 / 0.03 / 0.02 |
| 1240 | 6.96 / 7.01 / 7.03 | 0.38 / 0.36 / 0.36 | 0.06 / 0.03 / 0.02 |
| 1200 | 6.59 / 6.63 / 6.64 | 0.37 / 0.37 / 0.37 | 0.06 / 0.03 / 0.02 |
| 1167 | 6.27 / 6.32 / 6.37 | 0.36 / 0.36 / 0.35 | 0.06 / 0.03 / 0.02 |
| 1050 | 5.16 / 5.26 / 5.28 | 0.34 / 0.36 / 0.33 | 0.06 / 0.03 / 0.02 |
| 900 | 3.82 / 3.90 / 3.93 | 0.34 / 0.33 / 0.29 | 0.06 / 0.03 / 0.02 |
| 780 | 2.81 / 2.86 / 2.88 | 0.32 / 0.30 / 0.27 | 0.06 / 0.03 / 0.02 |
| 680 | 2.02 / 2.01 / 2.05 | 0.31 / 0.30 / 0.26 | 0.06 / 0.04 / 0.02 |
| 600 | 1.30 / 1.45 / 1.42 | 0.29 / 0.27 / 0.25 | 0.06 / 0.03 / 0.02 |
| 520 | 0.67 / 0.72 / 0.83 | 0.29 / 0.26 / 0.20 | 0.06 / 0.04 / 0.02 |
| 450 | 0.14 / 0.25 / 0.31 | 0.29 / 0.24 / 0.16 | 0.06 / 0.04 / 0.02 |
| 390 | −0.32 / −0.14 / −0.11 | 0.28 / 0.23 / 0.20 | 0.06 / 0.04 / 0.02 |
| 340 | −0.61 / −0.53 / −0.44 | 0.22 / 0.18 / 0.19 | 0.07 / 0.04 / 0.02 |
| 300 | −0.93 / −0.83 / −0.68 | 0.23 / 0.14 / 0.11 | 0.06 / 0.04 / 0.02 |
| 260 | −1.25 / −1.05 / −0.88 | 0.18 / 0.14 / 0.10 | 0.05 / 0.04 / 0.02 |
| 225 | −1.41 / −1.25 / −1.04 | 0.11 / 0.13 / 0.10 | 0.05 / 0.04 / 0.02 |
| 195 | −1.55 / −1.46 / −1.17 | 0.13 / 0.10 / 0.08 | 0.05 / 0.04 / 0.02 |
| 170 | −1.61 / −1.51 / −1.26 | 0.08 / 0.05 / 0.06 | 0.05 / 0.03 / 0.02 |
| 145 | −1.69 / −1.60 / −1.35 | 0.06 / 0.03 / 0.04 | 0.04 / 0.03 / 0.02 |
| 125 | −1.75 / −1.68 / −1.41 | 0.03 / 0.03 / 0.03 | 0.03 / 0.02 / 0.02 |
| 105 | −1.77 / −1.73 / −1.46 | 0.02 / 0.01 / 0.02 | 0.03 / 0.02 / 0.02 |
| 90 | −1.78 / −1.75 / −1.49 | 0.02 / 0.01 / 0.02 | 0.03 / 0.02 / 0.02 |
| 75 | −1.79 / −1.77 / −1.52 | 0.02 / 0.01 / 0.02 | 0.03 / 0.02 / 0.02 |
| 62 | −1.80 / −1.77 / −1.54 | 0.00 / 0.01 / 0.02 | 0.03 / 0.02 / 0.02 |
| 50 | −1.80 / −1.78 / −1.56 | 0.00 / 0.00 / 0.03 | 0.03 / 0.02 / 0.02 |
| 40 | −1.80 / −1.78 / −1.57 | 0.00 / 0.00 / 0.04 | 0.03 / 0.02 / 0.01 |
